# Phonons of ZnI2 in DFT: Zn4HI7

Calculated with VASP (r²SCAN+rVV10) and phonopy.

## The displacements

| Run | Atom | Displacement (Å) | Energy above the undisplaced cell (meV) | Restoring force over displacement (eV/Å²) | Electronic steps |
| --- | --- | --- | --- | --- | --- |
| 1 | Zn 1 | −0.0200 0.0000 0.0000 | 0.63 | 4.932 | 24 |
| 2 | Zn 1 | 0.0000 0.0200 0.0000 | 1.04 | 5.181 | 45 |
| 3 | Zn 1 | 0.0083 −0.0083 −0.0161 | 0.57 | 4.634 | 19 |
| 4 | I 17 | −0.0200 0.0000 0.0000 | 0.38 | 3.889 | 16 |
| 5 | I 17 | 0.0000 0.0200 0.0000 | 2.12 | 5.170 | 23 |
| 6 | I 17 | 0.0083 −0.0083 −0.0161 | 0.85 | 5.887 | 27 |
| 7 | I 33 | 0.0083 −0.0083 −0.0161 | 0.81 | 5.857 | 28 |
| 8 | I 33 | 0.0000 0.0200 0.0000 | −0.33 | 3.917 | 36 |
| 9 | I 41 | 0.0083 −0.0083 −0.0161 | −0.09 | 3.897 | 39 |
| 10 | I 41 | −0.0200 0.0000 0.0000 | 0.70 | 3.565 | 24 |
| 11 | Zn 1 | 0.0200 0.0000 0.0000 | 1.03 | 5.217 | 16 |
| 12 | Zn 1 | 0.0000 −0.0200 0.0000 | 1.12 | 5.753 | 43 |
| 13 | Zn 1 | −0.0083 0.0083 0.0161 | 0.87 | 5.188 | 36 |
| 14 | I 17 | 0.0200 0.0000 0.0000 | 1.06 | 3.764 | 20 |
| 15 | I 17 | 0.0000 −0.0200 0.0000 | −0.03 | 5.306 | 28 |
| 16 | I 17 | −0.0083 0.0083 0.0161 | 1.40 | 5.624 | 26 |
| 17 | I 33 | −0.0083 0.0083 0.0161 | 1.42 | 5.646 | 20 |
| 18 | I 41 | −0.0083 0.0083 0.0161 | 1.63 | 3.868 | 24 |
| 19 | I 33 | 0.0000 −0.0200 0.0000 | 0.79 | 3.887 | 40 |
| 20 | I 41 | 0.0200 0.0000 0.0000 | 0.66 | 3.558 | 37 |

## The run that the report quotes

```
DAV:  37    -0.946764925530E+03   -0.15623E-05   -0.84991E-06   400   0.113E-01    0.172E-02
DAV:  38    -0.946764929934E+03   -0.44041E-05   -0.54241E-06   456   0.682E-02    0.192E-02
DAV:  39    -0.946764928295E+03    0.16384E-05   -0.21989E-06   312   0.225E-02    0.181E-02
DAV:  40    -0.946764924865E+03    0.34308E-05   -0.22800E-06   352   0.529E-02    0.151E-02
DAV:  41    -0.946764923015E+03    0.18501E-05   -0.43075E-06   368   0.769E-02    0.109E-02
DAV:  42    -0.946764924821E+03   -0.18066E-05   -0.13929E-06   288   0.202E-02    0.920E-03
DAV:  43    -0.946764924908E+03   -0.87020E-07   -0.16153E-06   288   0.781E-03
   1 F= -.94676492E+03 E0= -.94676492E+03  d E =-.301445E-15
```

```
  FREE ENERGIE OF THE ION-ELECTRON SYSTEM (eV)
  ---------------------------------------------------
  free  energy   TOTEN  =      -946.76492491 eV

  energy  without entropy=     -946.76492491  energy(sigma->0) =     -946.76492491
 POSITION                                       TOTAL-FORCE (eV/Angst)
 -----------------------------------------------------------------------------------
      4.57397     -4.74494    -10.33613         0.001855      0.116065      0.004290
     -4.72494      4.57397     -1.46478        -0.001752     -0.000576     -0.007382
     -7.48340      7.63437     -1.46478         0.001887     -0.002024     -0.000389
     -1.53020      4.72494     -7.36523        -0.005999     -0.006993     -0.003939
      1.53019      7.48340     -7.36523         0.011425      0.014896     -0.008794
     -7.48339     -1.53020     -4.43568        -0.007748     -0.008571      0.003016
     -4.72493      1.53019     -4.43568         0.007618      0.006890      0.004410
     -4.57396      4.72493    -10.33613         0.005740     -0.002133     -0.004364
     -4.57397     -1.37922     -7.36523         0.007136     -0.007186     -0.000547
     -1.37922      7.63436     -4.43568        -0.003713      0.008353     -0.000750
      1.37924      4.57396     -4.43568         0.007717     -0.009762      0.008968
      1.53020      1.37922    -10.33613        -0.002586     -0.003808      0.004497
     -1.53019     -1.37924    -10.33613         0.000661      0.002002      0.004498
    -10.82911      1.53020     -1.46478        -0.006959      0.007065     -0.000189
     -1.37924     10.67814     -1.46478         0.007957     -0.004716     -0.011457
     -7.63437      1.37924     -7.36523        -0.008199      0.004784     -0.007783
      0.13153     -3.04223     -5.91240        -0.018923     -0.047922      0.004799
     -9.16610      6.23570     -0.01194         0.047723     -0.016216      0.001964
     -3.04222      5.97263     -0.01194        -0.047555      0.016234      0.002162
     -5.97263      3.04223    -11.78897        -0.017528      0.048695     -0.001329
      5.97263     -3.04222    -11.78897        -0.003856     -0.085610      0.019159
     -3.04223      0.13153     -5.88851        -0.046839     -0.015845     -0.001610
      3.04222     -0.13153     -5.88851         0.048089      0.016913     -0.001869
     -0.13153      3.04222     -5.91240         0.015925      0.047466      0.001795
     -0.13153     -3.06193    -11.78897         0.016404      0.047640     -0.002498
     -9.14640      5.97263     -5.88851        -0.047353      0.015089     -0.000963
     -3.06195      6.23570     -5.88851         0.046413     -0.016888     -0.002228
     -6.23570      3.06194     -5.91240         0.016086     -0.047010      0.002345
     -5.97263      9.14639     -5.91240        -0.015954      0.047267      0.002877
     -3.06194     12.07680     -0.01194         0.018553     -0.006825     -0.020350
     -9.14639      0.13153     -0.01194        -0.046870     -0.018557      0.004315
      0.13153      3.06195    -11.78897        -0.016406     -0.046252     -0.001833
     -2.92825      9.15625     -2.95023         0.032111      0.001406      0.001919
     -3.05208     -2.92825     -8.85068         0.000736      0.033221      0.000178
      3.05208      2.92825     -8.85068         0.000049     -0.031860      0.000639
     -9.28008      3.05208     -2.95023        -0.030988      0.000299     -0.002267
     -3.17591      3.05208     -2.95023        -0.032973     -0.000428      0.000333
      3.05208     -3.17591     -8.85068         0.020609     -0.067274     -0.019878
     -3.05208      3.17591     -8.85068        -0.001489      0.033380     -0.000365
     -9.03242      9.15625     -2.95023         0.033207     -0.000162      0.000298
     -6.10416     -0.00001     -2.82895         0.000371      0.000533     -0.044952
     -6.10416      6.10416     -8.72940         0.020360     -0.018689     -0.019104
     -6.10417      6.10417     -3.07150         0.000272      0.000031      0.045838
     -0.00001      6.10417     -8.97196        -0.001711     -0.001375      0.046042
     -0.00001      0.00001     -3.07150        -0.001965     -0.002773      0.045932
     -6.10417      0.00001     -8.97196        -0.000336      0.000484      0.046413
      0.00001      6.10416     -2.82895        -0.000983      0.000466     -0.046281
      0.00001     -0.00001     -8.72940        -0.000218      0.000273     -0.045565
 -----------------------------------------------------------------------------------
    total drift:                               -0.008267     -0.000032     -0.004548
```

## Frequencies at the wave vectors that the supercell holds, in THz
